# A search for the first reaction for F2-1: Na13Li5Cu4Ag2Cl24

Its self-consistent runs, the preliminary ones and those for corrections included. Energies and band edges depend on the cutoff and k-points, and different programs and functionals share no zero
| Program | Functional | Cutoff (eV) | Cell | Å³/atom | k-points | Energy (eV) | Pressure (GPa) | Largest force (eV/Å) |
| --- | --- | --- | --- | --- | --- | --- | --- | --- |
| VASP | r2scan+rvv10 (spin) | 500 | Ag1Cl1 | 21.444 | 10 | −25.80402 |  | 0.0000 |
| VASP | r2scan+rvv10 | 600 | Ag1Cl1 | 20.829 | 8 | −25.82017 | 0.029 | 0.0000 |
| VASP | r2scan+rvv10 | 600 | Ag1Cl1 | 20.829 | 29 | −25.83056 | 0.046 | 0.0000 |
| VASP | r2scan+rvv10 (spin) | 500 | Cl4Cu3 | 20.841 | 8 | −59.62369 |  | 0.0148 |
| VASP | r2scan+rvv10 | 600 | Cl4Cu3 | 20.210 | 12 | −59.58396 | −0.015 | 0.0041 |
| VASP | r2scan+rvv10 (spin) | 500 | Cl4Cu3 | 20.210 | 18 | −59.60930 |  | 0.0197 |
| VASP | r2scan+rvv10 | 500 | Cl4Cu3 | 20.210 | 18 | −59.59861 |  | 0.0186 |
| VASP | r2scan+rvv10 (spin) | 500 | Cl4Cu3 | 20.210 | 18 | −59.60930 |  | 0.0210 |
| VASP | r2scan+rvv10 (spin) | 500 | Cl4Cu3 | 20.210 | 21 | −59.60930 |  | 0.0203 |
| VASP | r2scan+rvv10 (spin) | 600 | Cl4Cu3 | 20.210 | 48 | −59.61347 | 0.206 | 0.0221 |
| VASP | r2scan+rvv10 (spin) | 500 | Li1Cl1 | 16.998 | 10 | −14.03082 |  | 0.0000 |
| VASP | r2scan+rvv10 | 600 | Li1Cl1 | 16.451 | 10 | −14.03993 | −0.006 | 0.0000 |
| VASP | r2scan+rvv10 | 600 | Li1Cl1 | 16.451 | 35 | −14.04104 | 0.012 | 0.0000 |
| VASP | r2scan+rvv10 (spin) | 500 | Na1Cl1 | 21.943 | 10 | −13.30872 |  | 0.0000 |
| VASP | r2scan+rvv10 | 600 | Na1Cl1 | 21.407 | 8 | −13.31157 | 0.001 | 0.0000 |
| VASP | r2scan+rvv10 | 600 | Na1Cl1 | 21.407 | 22 | −13.31332 | 0.087 | 0.0000 |
| VASP | r2scan+rvv10 (spin) | 500 | Cu1Pt3 | 14.472 | 21 | −164.24771 |  | 0.0000 |
| VASP | r2scan+rvv10 | 600 | Cu1Pt3 | 14.317 | 30 | −164.24999 | 0.109 | 0.0000 |
| VASP | r2scan+rvv10 (spin) | 500 | Cu1Pt3 | 14.317 | 74 | −164.25409 |  | 0.0000 |
| VASP | r2scan+rvv10 | 500 | Cu1Pt3 | 14.317 | 74 | −164.25410 |  | 0.0000 |
| VASP | r2scan+rvv10 | 600 | Cu1Pt3 | 14.317 | 336 | −164.26114 | 0.131 | 0.0000 |
| VASP | r2scan+rvv10 | 600 | Cu1Pt3 | 14.327 | 336 | −164.26664 | −0.020 | 0.0000 |
| VASP | r2scan+rvv10 (spin) | 500 | Cu1Pt1 | 13.589 | 28 | −61.91370 |  | 0.0000 |
| VASP | r2scan+rvv10 (spin) | 600 | Cu1Pt1 | 13.459 | 98 | −61.96180 | 0.083 | 0.0000 |
| VASP | r2scan+rvv10 (spin) | 600 | Cu1Pt1 | 13.455 | 98 | −61.96180 | 0.158 | 0.0000 |
| VASP | r2scan+rvv10 (spin) | 500 | Cu1Pt1 | 13.459 | 144 | −61.96960 |  | 0.0000 |
| VASP | r2scan+rvv10 | 500 | Cu1Pt1 | 13.459 | 144 | −61.96960 |  | 0.0000 |
| VASP | r2scan+rvv10 | 600 | Cu1Pt1 | 13.459 | 396 | −61.96694 | 0.138 | 0.0000 |
| VASP | r2scan+rvv10 (spin) | 500 | Cu4Li2Cl8 | 18.862 | 10 | −112.12367 |  | 0.1153 |
| VASP | r2scan+rvv10 (spin) | 600 | Cu4Li2Cl8 | 18.596 | 10 | −112.15432 | 0.018 | 0.0050 |
| VASP | r2scan+rvv10 (spin) | 600 | Cu4Li2Cl8 | 18.596 | 34 | −112.15460 | 0.037 | 0.0049 |
| VASP | r2scan+rvv10 | 500 | Cu4Li2Cl8 | 18.596 | 14 | −111.89604 |  | 0.1055 |
| VASP | r2scan+rvv10 (spin) | 500 | Cu4Li2Cl8 | 18.596 | 14 | −112.14172 |  | 0.0051 |
| VASP | r2scan+rvv10 (spin) | 500 | Cu4Li2Cl8 | 18.596 | 14 | −112.14172 |  | 0.0041 |
| VASP | r2scan+rvv10 (spin) | 500 | Cu4Li2Cl8 | 18.596 | 14 | −112.12826 |  | 0.0262 |
| VASP | r2scan+rvv10 (spin) | 500 | Cu8Li4Cl16 | 18.596 | 11 | −224.27353 |  | 0.0242 |
| VASP | r2scan+rvv10 (spin) | 500 | Cu4Li2Cl8 | 18.596 | 17 | −112.14204 |  | 0.0056 |
| VASP | r2scan+rvv10 (spin) | 600 | Cu4Li2Cl8 | 18.596 | 24 | −112.15414 | 0.043 | 0.0048 |
| VASP | r2scan+rvv10 (spin) | 500 | Cu3Pt5 | 14.056 | 10 | −288.04410 |  | 0.0000 |
| VASP | r2scan+rvv10 | 600 | Cu3Pt5 | 13.916 | 13 | −287.96632 | 0.228 | 0.0000 |
| VASP | r2scan+rvv10 (spin) | 500 | Cu3Pt5 | 13.916 | 32 | −288.15340 |  | 0.0000 |
| VASP | r2scan+rvv10 | 500 | Cu3Pt5 | 13.916 | 32 | −288.15340 |  | 0.0000 |
| VASP | r2scan+rvv10 | 600 | Cu3Pt5 | 13.916 | 49 | −288.22787 | 0.052 | 0.0000 |
| VASP | r2scan+rvv10 (spin) | 500 | Na3Ag1Cl4 | 21.967 | 8 | −65.69444 |  | 0.0060 |
| VASP | r2scan+rvv10 | 600 | Na3Ag1Cl4 | 21.201 | 5 | −65.72911 | 0.034 | 0.0009 |
| VASP | r2scan+rvv10 | 600 | Na3Ag1Cl4 | 21.201 | 20 | −65.74154 | 0.103 | 0.0002 |
| VASP | r2scan+rvv10 (spin) | 500 | Na5Cl6Li1 | 21.153 | 10 | −80.46149 |  | 0.0303 |
| VASP | r2scan+rvv10 | 600 | Na5Cl6Li1 | 20.565 | 8 | −80.49197 | 0.021 | 0.0051 |
| VASP | r2scan+rvv10 | 600 | Na5Cl6Li1 | 20.565 | 33 | −80.49394 | 0.132 | 0.0044 |
| VASP | r2scan+rvv10 (spin) | 500 | Na4Ag1Cl5 | 21.953 | 9 | −78.99298 |  | 0.0196 |
| VASP | r2scan+rvv10 | 600 | Na4Ag1Cl5 | 21.235 | 6 | −79.04038 | 0.027 | 0.0055 |
| VASP | r2scan+rvv10 | 600 | Na4Ag1Cl5 | 21.235 | 24 | −79.04190 | 0.128 | 0.0052 |
